# Searches of neighbouring compositions: K4CrIr2O8

DFT here is VASP in r²SCAN+rVV10. “The potential” is a learned interatomic potential.

K6CrIr4O13, as DFT relaxed it:
P1; a 6.280, b 6.366, c 17.163, α 81.3, β 84.8, γ 90.0
K 0.534 0.968 0.860
K 0.140 0.791 0.422
K 0.484 0.080 0.060
K 0.832 0.923 0.675
K 0.182 0.132 0.270
K 0.844 0.404 0.626
K 0.037 0.968 0.861
K 0.651 0.790 0.423
K 0.984 0.079 0.062
K 0.354 0.812 0.585
K 0.682 0.131 0.273
K 0.340 0.311 0.641
Cr 0.473 0.580 0.105
Cr 0.973 0.579 0.106
Ir 0.549 0.469 0.802
Ir 0.761 0.531 0.957
Ir 0.136 0.288 0.455
Ir 0.187 0.624 0.252
Ir 0.051 0.469 0.803
Ir 0.260 0.528 0.959
Ir 0.638 0.288 0.455
Ir 0.686 0.625 0.252
O 0.792 0.645 0.835
O 0.521 0.356 0.922
O 0.805 0.284 0.783
O 0.501 0.706 0.993
O 0.378 0.460 0.490
O 0.446 0.454 0.217
O 0.562 0.614 0.698
O 0.230 0.407 0.078
O 0.394 0.113 0.427
O 0.431 0.801 0.276
O 0.171 0.456 0.354
O 0.627 0.128 0.555
O 0.214 0.758 0.138
O 0.291 0.641 0.838
O 0.018 0.355 0.922
O 0.303 0.279 0.791
O 0.002 0.706 0.993
O 0.881 0.469 0.480
O 0.945 0.453 0.218
O 0.090 0.613 0.698
O 0.730 0.409 0.076
O 0.896 0.126 0.418
O 0.931 0.798 0.277
O 0.653 0.457 0.354
O 0.097 0.128 0.555
O 0.716 0.758 0.138
K has 5 to 7 O at 2.47–3.09 Å; Cr has 6 O at 1.96–2.07 Å; Ir has 6 O at 1.85–2.12 Å.

The relaxation of K6CrIr4O13 on the coarser k-mesh, printed by the script:
step   energy/eV  volume/Å³  force/(eV/Å)  pressure/GPa  cycles
   1  -769.31934    674.313        0.2918          0.35       5
   2  -769.34905    675.668        0.1714         0.072      12
   3  -769.36002    675.969        0.0852        -0.092      14
   4  -769.35529     675.54        0.1128          0.08      12
   5  -769.36556    675.593        0.0591        -0.023      14
   6  -769.36728    675.499        0.0242        -0.007      14

VASP's OSZICAR for K6CrIr4O13, on the final 6×5×2 k-mesh:
       N       E                     dE             d eps       ncg     rms          rms(c)
DAV:   1    -0.769388465334E+03   -0.76939E+03   -0.35851E-04 56565   0.107E-01    0.685E-02
DAV:   2    -0.769388449207E+03    0.16127E-04   -0.47488E-05 35520   0.254E-02    0.396E-02
DAV:   3    -0.769388446871E+03    0.23362E-05   -0.97815E-06 31695   0.234E-02    0.241E-02
DAV:   4    -0.769388445374E+03    0.14965E-05   -0.97640E-06 30840   0.185E-02    0.108E-02
DAV:   5    -0.769388445921E+03   -0.54677E-06   -0.41731E-06 29115   0.173E-02
   1 F= -.76938845E+03 E0= -.76936594E+03  d E =-.450192E-01  mag=    10.1502

K2Ir3O7, as DFT relaxed it:
Pnma; a 15.926, b 3.160, c 12.108, α 90.0, β 90.0, γ 90.0
K 4c 0.808 0.250 0.439
K 4c 0.930 0.250 0.897
Ir 4c 0.519 0.250 0.109
Ir 4c 0.793 0.250 0.706
Ir 4c 0.874 0.250 0.167
O 4c 0.597 0.250 0.574
O 4c 0.673 0.250 0.757
O 4c 0.678 0.250 0.298
O 4c 0.751 0.250 0.112
O 4c 0.907 0.250 0.641
O 4c 0.981 0.250 0.238
O 4c 0.052 0.250 0.555
K has 8 O at 2.63–3.12 Å; Ir has 6 O at 1.91–2.07 Å.

The relaxation of K2Ir3O7 on the coarser k-mesh, printed by the script:
step   energy/eV  volume/Å³  force/(eV/Å)  pressure/GPa  cycles
   1  -915.07671    614.127        0.5237        -0.202       5
   2  -915.16538    608.883         0.149        -0.029      12
   3  -915.16891    609.387        0.0162         0.011      11

VASP's OSZICAR for K2Ir3O7, on the final 11×3×2 k-mesh:
       N       E                     dE             d eps       ncg     rms          rms(c)
DAV:   1    -0.915154040272E+03   -0.91515E+03   -0.31070E-05 23696   0.272E-02    0.268E-02
DAV:   2    -0.915154036692E+03    0.35803E-05   -0.76304E-06 21240   0.186E-02    0.168E-02
DAV:   3    -0.915154035487E+03    0.12044E-05   -0.36873E-06 22352   0.122E-02    0.751E-03
DAV:   4    -0.915154035944E+03   -0.45634E-06   -0.24013E-06 21544   0.893E-03    0.665E-03
DAV:   5    -0.915154036173E+03   -0.22911E-06   -0.14381E-06 21648   0.674E-03
   1 F= -.91515404E+03 E0= -.91513249E+03  d E =-.430835E-01  mag=    11.5952

K2CrO4, as DFT relaxed it:
Pnma; a 7.577, b 5.782, c 10.228, α 90.0, β 90.0, γ 90.0
K 4c 0.162 0.750 0.912
K 4c 0.516 0.250 0.804
Cr 4c 0.731 0.750 0.922
O 8d 0.309 0.519 0.650
O 4c 0.702 0.250 0.575
O 4c 0.515 0.750 0.916
K has 9 O at 2.67–3.19 Å; Cr has 4 O at 1.64–1.65 Å.

The relaxation of K2CrO4 on the coarser k-mesh, printed by the script:
step   energy/eV  volume/Å³  force/(eV/Å)  pressure/GPa  cycles
   1  -284.46597    473.901        0.3023        -2.339      12
   2  -284.54894    464.485        0.2957        -1.801      17
   3  -284.64552    448.529        0.0701         -0.17      12
   4  -284.64933    448.115        0.0159        -0.011      13

VASP's OSZICAR for K2CrO4, on the final 4×3×3 k-mesh:
       N       E                     dE             d eps       ncg     rms          rms(c)
DAV:   1    -0.285952288369E+03   -0.28595E+03   -0.59367E+00  6088   0.320E+01    0.967E+00
DAV:   2    -0.288373058251E+03   -0.24208E+01   -0.67119E+00  6424   0.590E+01    0.181E+01
DAV:   3    -0.284628211461E+03    0.37448E+01   -0.26744E+00  6168   0.428E+01    0.144E+00
DAV:   4    -0.284659934700E+03   -0.31723E-01   -0.45587E-01  6856   0.431E+00    0.954E-01
DAV:   5    -0.284658020011E+03    0.19147E-02   -0.27835E-02  6200   0.248E+00    0.475E-01
DAV:   6    -0.284656253498E+03    0.17665E-02   -0.42116E-03  6672   0.114E+00    0.193E-01
DAV:   7    -0.284656356527E+03   -0.10303E-03   -0.67612E-04  6104   0.230E-01    0.175E-01
DAV:   8    -0.284656395118E+03   -0.38592E-04   -0.13729E-04  5248   0.925E-02    0.675E-02
DAV:   9    -0.284656360551E+03    0.34567E-04   -0.17919E-05  3152   0.584E-02    0.592E-02
DAV:  10    -0.284656349255E+03    0.11297E-04   -0.12137E-05  2688   0.489E-02    0.458E-02
DAV:  11    -0.284656341891E+03    0.73636E-05   -0.20205E-05  2920   0.545E-02
   1 F= -.28465634E+03 E0= -.28465634E+03  d E =-.455005E-57

The lowest of them:
P1; a 6.205, b 6.272, c 18.595, α 94.7, β 96.2, γ 104.8
K 0.263 0.394 0.550
K 0.168 0.076 0.375
K 0.050 0.757 0.181
K 0.787 0.805 0.641
K 0.399 0.034 0.930
K 0.401 0.529 0.928
K 0.514 0.858 0.113
K 0.340 0.720 0.761
K 0.158 0.572 0.367
K 0.283 0.198 0.734
K 0.055 0.256 0.180
K 0.518 0.355 0.114
Cr 0.633 0.168 0.289
Cr 0.764 0.279 0.571
Cr 0.792 0.330 0.722
Cr 0.883 0.125 0.850
Ir 0.925 0.931 0.997
Ir 0.635 0.673 0.291
Ir 0.676 0.969 0.440
Ir 0.880 0.635 0.850
Ir 0.924 0.429 0.997
Ir 0.679 0.474 0.439
O 0.874 0.063 0.536
O 0.829 0.749 0.391
O 0.761 0.648 0.034
O 0.070 0.705 0.951
O 0.054 0.925 0.814
O 0.409 0.604 0.216
O 0.490 0.898 0.340
O 0.568 0.258 0.635
O 0.681 0.549 0.753
O 0.802 0.970 0.259
O 0.519 0.690 0.475
O 0.723 0.859 0.897
O 0.155 0.507 0.073
O 0.875 0.533 0.536
O 0.825 0.247 0.395
O 0.762 0.148 0.035
O 0.067 0.203 0.949
O 0.036 0.402 0.809
O 0.411 0.107 0.222
O 0.496 0.399 0.340
O 0.992 0.363 0.658
O 0.679 0.075 0.757
O 0.799 0.454 0.255
O 0.524 0.195 0.484
O 0.728 0.351 0.898
O 0.154 0.006 0.073
K has 4 to 7 O at 2.59–3.04 Å; Cr has 3 to 6 O at 1.69–2.10 Å, not counting any longer bonds; Ir has 6 O at 1.82–2.11 Å.

The lowest states of the two searches for K6CrIr3O11, in the potential:
group  atoms  Å³/atom  meV/atom
Cm        42    18.69       0.0
P1        21    18.45       1.6
P1        42    18.80       3.1
Cc        42    18.61       4.4
P1        42    18.93       5.8
P1        42    19.55       6.5
P1        42    19.63       6.6
P1        42    18.84       7.1
P1        21    19.01      13.5
P1        42    18.42      13.6
P1        21    18.12      13.9
P1        42    17.84      14.0

The lowest of them:
P1; a 9.164, b 9.342, c 10.454, α 116.5, β 100.3, γ 90.0
K 0.474 0.683 0.301
K 0.475 0.126 0.301
K 0.604 0.868 0.719
K 0.043 0.353 0.803
K 0.043 0.958 0.803
K 0.118 0.841 0.171
K 0.603 0.361 0.719
K 0.209 0.354 0.199
K 0.707 0.810 0.111
K 0.002 0.695 0.435
K 0.003 0.250 0.436
K 0.390 0.203 0.897
Cr 0.280 0.021 0.532
Cr 0.797 0.996 0.483
Ir 0.355 0.860 0.945
Ir 0.355 0.594 0.945
Ir 0.302 0.608 0.706
Ir 0.849 0.157 0.075
Ir 0.848 0.427 0.075
Ir 0.698 0.368 0.228
O 0.312 0.411 0.741
O 0.313 0.840 0.741
O 0.396 0.814 0.120
O 0.722 0.573 0.212
O 0.723 0.147 0.212
O 0.964 0.238 0.968
O 0.251 0.108 0.423
O 0.452 0.070 0.629
O 0.251 0.825 0.423
O 0.820 0.898 0.584
O 0.914 0.939 0.370
O 0.819 0.194 0.584
O 0.629 0.946 0.385
O 0.163 0.077 0.644
O 0.833 0.517 0.953
O 0.511 0.385 0.262
O 0.834 0.945 0.954
O 0.278 0.493 0.035
O 0.174 0.522 0.534
O 0.279 0.050 0.035
O 0.921 0.375 0.242
O 0.490 0.684 0.860
K has 4 to 8 O at 2.54–3.21 Å; Cr has 4 O at 1.62–1.66 Å; Ir has 4 O at 1.79–2.04 Å; Ir–Ir contacts of 2.48–2.53 Å.

The lowest of them:
P-1; a 5.975, b 7.639, c 8.869, α 83.3, β 74.2, γ 83.3
K 2i 0.254 0.080 0.420
K 2i 0.253 0.433 0.120
K 2i 0.749 0.244 0.253
K 2i 0.085 0.844 0.194
Cr 2i 0.379 0.123 0.908
Ir 2i 0.530 0.630 0.384
Ir 1g 0.000 0.500 0.500
O 2i 0.897 0.833 0.975
O 2i 0.505 0.106 0.096
O 2i 0.636 0.872 0.315
O 2i 0.489 0.669 0.167
O 2i 0.877 0.546 0.309
O 2i 0.172 0.724 0.463
O 2i 0.645 0.595 0.587
K has 6 O at 2.51–2.96 Å; Cr has 5 O at 1.71–2.01 Å, not counting any longer bonds; Ir has 6 O at 1.99–2.12 Å; Ir–Ir contacts of 2.67 Å.

The lowest states of the two searches for K6CrIr4O13, in the potential:
group  atoms  Å³/atom  meV/atom
P1        48    14.05       0.0
P1        48    14.05       1.4
P1        48    14.04       6.2
P1        48    14.10       6.4
Cm        24    14.03       6.6
P1        48    14.11       7.1
P1        48    14.11       7.1
P1        48    14.14       7.1
P1        48    14.02      10.5
P1        48    14.02      11.9
Cm        48    13.75      12.3
Cm        48    13.72      12.7

The lowest of them:
P1; a 6.249, b 6.403, c 17.150, α 99.2, β 95.2, γ 90.0
K 0.467 0.030 0.861
K 0.860 0.209 0.421
K 0.515 0.925 0.062
K 0.169 0.074 0.676
K 0.818 0.869 0.271
K 0.156 0.593 0.626
K 0.963 0.030 0.861
K 0.350 0.209 0.422
K 0.015 0.925 0.062
K 0.646 0.180 0.585
K 0.318 0.869 0.272
K 0.660 0.681 0.641
Cr 0.526 0.424 0.105
Cr 0.026 0.425 0.105
Ir 0.452 0.529 0.803
Ir 0.239 0.471 0.957
Ir 0.864 0.710 0.455
Ir 0.812 0.378 0.252
Ir 0.949 0.529 0.803
Ir 0.739 0.475 0.959
Ir 0.363 0.710 0.456
Ir 0.313 0.377 0.252
O 0.208 0.350 0.834
O 0.479 0.647 0.922
O 0.196 0.715 0.784
O 0.499 0.295 0.992
O 0.622 0.536 0.489
O 0.554 0.548 0.217
O 0.437 0.386 0.699
O 0.769 0.599 0.078
O 0.607 0.888 0.428
O 0.569 0.198 0.275
O 0.829 0.544 0.354
O 0.374 0.867 0.556
O 0.785 0.247 0.137
O 0.709 0.356 0.838
O 0.982 0.647 0.922
O 0.698 0.719 0.791
O 0.997 0.295 0.992
O 0.120 0.529 0.480
O 0.055 0.549 0.218
O 0.912 0.386 0.699
O 0.269 0.597 0.076
O 0.105 0.875 0.420
O 0.069 0.201 0.277
O 0.347 0.544 0.354
O 0.904 0.867 0.556
O 0.283 0.248 0.137
K has 5 to 7 O at 2.47–3.09 Å; Cr has 6 O at 1.96–2.06 Å; Ir has 6 O at 1.85–2.12 Å.

The lowest states of the two searches for K8Cr3Ir3O16, in the potential:
group  atoms  Å³/atom  meV/atom
P1        30    13.40       0.0
P1        60    13.36       3.8
P1        60    13.36       4.1
P1        60    13.38       4.7
P1        60    13.34       5.0
P1        60    13.40       6.3
P1        30    15.15      30.2
P1        30    15.10      31.3
P1        30    15.09      34.4
P1        30    16.04      35.0
P1        30    16.15      38.2
P1        30    16.56      42.9

The lowest of them:
P1; a 3.106, b 6.264, c 21.418, α 92.9, β 94.0, γ 104.2
K 0.431 0.666 0.109
K 0.705 0.167 0.157
K 0.688 0.595 0.676
K 0.269 0.137 0.325
K 0.854 0.112 0.482
K 0.869 0.683 0.962
K 0.279 0.639 0.819
K 0.122 0.610 0.529
Cr 0.571 0.168 0.878
Cr 0.986 0.110 0.761
Cr 0.517 0.632 0.386
Ir 0.142 0.190 0.003
Ir 0.990 0.642 0.258
Ir 0.415 0.088 0.636
O 0.072 0.990 0.065
O 0.182 0.351 0.918
O 0.594 0.294 0.795
O 0.064 0.846 0.198
O 0.018 0.251 0.680
O 0.589 0.794 0.304
O 0.488 0.429 0.437
O 0.485 0.289 0.574
O 0.748 0.366 0.040
O 0.540 0.027 0.958
O 0.963 0.983 0.844
O 0.386 0.467 0.221
O 0.376 0.927 0.721
O 0.941 0.480 0.335
O 0.172 0.804 0.419
O 0.810 0.912 0.599
K has 6 or 7 O at 2.59–3.09 Å; Cr has 3 or 6 O at 1.70–2.06 Å, not counting any longer bonds; Ir has 6 O at 1.84–2.11 Å.

The lowest states of the two searches for K6Cr2Ir4O15, in the potential:
group  atoms  Å³/atom  meV/atom
P1        54    13.78       0.0
P1        54    13.77       0.0
P-1       54    13.77       0.7
P-1       54    13.77       0.7
P1        54    13.76       5.7
P1        54    13.76       5.7
P1        54    13.75       5.8
P1        54    13.76       5.8
P1        54    13.76       5.8
P1        54    13.74       6.4
P1        54    13.73       6.4
P1        54    13.74       7.8

The lowest of them:
P1; a 7.495, b 9.229, c 12.123, α 97.5, β 99.1, γ 113.2
K 0.221 0.475 0.424
K 0.113 0.853 0.573
K 0.952 0.827 0.862
K 0.383 0.500 0.134
K 0.887 0.142 0.423
K 0.780 0.521 0.572
K 0.623 0.494 0.862
K 0.048 0.166 0.134
K 0.555 0.808 0.424
K 0.446 0.187 0.572
K 0.288 0.162 0.862
K 0.718 0.835 0.139
Cr 0.236 0.808 0.099
Cr 0.901 0.474 0.101
Cr 0.432 0.859 0.903
Cr 0.567 0.138 0.099
Ir 0.308 0.572 0.700
Ir 0.030 0.758 0.298
Ir 0.100 0.530 0.902
Ir 0.974 0.236 0.698
Ir 0.695 0.425 0.297
Ir 0.761 0.190 0.902
Ir 0.639 0.903 0.700
Ir 0.362 0.092 0.297
O 0.109 0.915 0.191
O 0.227 0.415 0.807
O 0.364 0.703 0.006
O 0.974 0.640 0.003
O 0.220 0.192 0.356
O 0.117 0.136 0.641
O 0.292 0.925 0.392
O 0.045 0.405 0.606
O 0.161 0.647 0.205
O 0.180 0.688 0.793
O 0.775 0.583 0.191
O 0.893 0.081 0.807
O 0.023 0.366 0.006
O 0.638 0.306 0.003
O 0.890 0.859 0.358
O 0.781 0.804 0.642
O 0.957 0.591 0.392
O 0.710 0.071 0.606
O 0.826 0.313 0.205
O 0.845 0.349 0.794
O 0.441 0.248 0.190
O 0.559 0.749 0.809
O 0.686 0.025 0.005
O 0.309 0.968 0.998
O 0.554 0.525 0.356
O 0.449 0.471 0.642
O 0.623 0.258 0.392
O 0.378 0.738 0.606
O 0.493 0.981 0.205
O 0.503 0.011 0.793
K has 6 O at 2.59–2.94 Å; Cr has 6 O at 1.97–2.06 Å; Ir has 6 O at 1.82–2.08 Å.
